# The filling of voids for S1: K4CrIr2O8

Its self-consistent runs, the preliminary ones and those for corrections included. Energies and band edges depend on the cutoff and k-points, and different programs and functionals share no zero
| Program | Functional | Cutoff (eV) | Cell | Å³/atom | k-points | Energy (eV) | Pressure (GPa) | Largest force (eV/Å) |
| --- | --- | --- | --- | --- | --- | --- | --- | --- |
| VASP | r2scan+rvv10 (spin) | 600 | K8Cr2Ir4O16 | 17.659 | 7 | −448.44593 | −0.078 | 0.0248 |
| VASP | r2scan+rvv10 (spin) | 600 | K8Cr2Ir4O16 | 17.625 | 7 | −448.58794 | 0.002 | 0.0133 |
| VASP | r2scan+rvv10 (spin) | 500 | K8Cr2Ir4O18 | 17.544 | 7 | −460.87171 |  | 2.9772 |
| VASP | r2scan+rvv10 | 600 | K8Cr2Ir4O18 | 16.139 | 7 | −462.38609 | 0.063 | 0.0257 |
| VASP | r2scan+rvv10 | 600 | K8Cr2Ir4O18 | 16.139 | 28 | −462.38705 | 0.039 | 0.0252 |
| VASP | r2scan+rvv10 (spin) | 500 | K8Cr2Ir4O18 | 19.736 | 7 | −459.37067 |  | 3.2440 |
| VASP | r2scan+rvv10 (spin) | 600 | K8Cr2Ir4O18 | 16.721 | 7 | −461.52426 | 0.011 | 0.0283 |
| VASP | r2scan+rvv10 (spin) | 600 | K8Cr2Ir4O18 | 16.675 | 10 | −461.33179 | −0.027 | 0.0175 |
| VASP | r2scan+rvv10 (spin) | 600 | K8Cr2Ir4O18 | 16.725 | 10 | −461.49981 | −0.027 | 0.0293 |
| VASP | r2scan+rvv10 (spin) | 500 | K8Cr2Ir4O18 | 20.349 | 6 | −459.41415 |  | 3.2148 |
| VASP | r2scan+rvv10 (spin) | 600 | K8Cr2Ir4O18 | 18.472 | 6 | −461.10039 | 0.083 | 0.0363 |
| VASP | r2scan+rvv10 (spin) | 600 | K8Cr2Ir4O18 | 18.484 | 6 | −461.10033 | 0.085 | 0.0343 |
| VASP | r2scan+rvv10 (spin) | 600 | K8Cr2Ir4O18 | 18.472 | 28 | −461.10142 | 0.085 | 0.0377 |
| VASP | r2scan+rvv10 (spin) | 500 | K8Cr2Ir4O18 | 16.139 | 7 | −462.32888 |  | 0.0298 |
| VASP | r2scan+rvv10 | 600 | K8Cr2Ir4O18 | 16.151 | 10 | −462.38779 | −0.003 | 0.0114 |
| VASP | r2scan+rvv10 | 600 | K8Cr2Ir4O18 | 16.151 | 28 | −462.38749 | 0.003 | 0.0122 |
| VASP | r2scan+rvv10 (spin) | 500 | K8Cr2Ir4O18 | 18.430 | 14 | −459.25517 |  | 2.6366 |
| VASP | r2scan+rvv10 (spin) | 500 | K8Cr2Ir4O18 | 18.430 | 14 | −459.26321 |  | 2.6370 |
| VASP | r2scan+rvv10 | 500 | K8Cr2Ir4O18 | 16.151 | 10 | −462.32963 |  | 0.0144 |
| VASP | r2scan+rvv10 | 600 | K8Cr2Ir4O18 | 16.151 | 26 | −462.38741 | 0.007 | 0.0118 |
| VASP | r2scan+rvv10 (spin) | 500 | K8Cr4O16 | 16.925 | 6 | −284.39742 |  | 0.3040 |
| VASP | r2scan+rvv10 | 600 | K8Cr4O16 | 15.991 | 5 | −284.65547 | 0.025 | 0.0145 |
| VASP | r2scan+rvv10 | 600 | K8Cr4O16 | 15.991 | 16 | −284.65645 | −0.056 | 0.0129 |
| VASP | r2scan+rvv10 (spin) | 500 | K3Ir1O4 | 17.762 | 9 | −111.51747 |  | 0.1049 |
| VASP | r2scan+rvv10 (spin) | 600 | K3Ir1O4 | 17.081 | 9 | −111.55296 | −0.027 | 0.0016 |
| VASP | r2scan+rvv10 (spin) | 600 | K3Ir1O4 | 17.081 | 30 | −111.55493 | −0.023 | 0.0044 |
| VASP | r2scan+rvv10 | 500 | K3Ir1O4 | 17.081 | 13 | −110.87739 |  | 0.0024 |
| VASP | r2scan+rvv10 (spin) | 500 | K3Ir1O4 | 17.081 | 13 | −111.54655 |  | 0.0046 |
| VASP | r2scan+rvv10 (spin) | 500 | K6Ir2O8 | 17.081 | 10 | −223.08209 |  | 0.0076 |
| VASP | r2scan+rvv10 (spin) | 500 | K6Ir2O8 | 17.081 | 12 | −223.08597 |  | 0.0057 |
| VASP | r2scan+rvv10 (spin) | 600 | K3Ir1O4 | 17.081 | 27 | −111.55494 | −0.024 | 0.0047 |
| VASP | r2scan+rvv10 (spin) | 500 | K12Ir12O36 | 14.113 | 4 | −1012.69524 |  | 0.1643 |
| VASP | r2scan+rvv10 | 600 | K12Ir12O36 | 13.895 | 4 | −1012.74924 | 0.063 | 0.0134 |
| VASP | r2scan+rvv10 (spin) | 500 | K12Ir12O36 | 13.895 | 4 | −1012.67920 |  | 0.0216 |
| VASP | r2scan+rvv10 | 500 | K12Ir12O36 | 13.895 | 4 | −1012.67104 |  | 0.0244 |
| VASP | r2scan+rvv10 (spin) | 500 | K12Ir12O36 | 13.895 | 4 | −1012.76853 |  | 0.0972 |
| VASP | r2scan+rvv10 (spin) | 500 | K12Ir12O36 | 13.895 | 6 | −1012.66941 |  | 0.0261 |
| VASP | r2scan+rvv10 (spin) | 600 | K12Ir12O36 | 13.895 | 8 | −1012.74158 | 0.069 | 0.0204 |
| VASP | r2scan+rvv10 (spin) | 600 | K12Ir12O36 | 13.895 | 8 | −1012.83064 | 0.308 | 0.1227 |
| VASP | r2scan+rvv10 (spin) | 500 | K6Ir4O12 | 16.124 | 6 | −357.27965 |  | 0.1841 |
| VASP | r2scan+rvv10 (spin) | 600 | K6Ir4O12 | 15.927 | 6 | −357.45342 | 0.028 | 0.0346 |
| VASP | r2scan+rvv10 (spin) | 600 | K6Ir4O12 | 15.927 | 26 | −357.44419 | 0.036 | 0.0429 |
| VASP | r2scan+rvv10 | 500 | K6Ir4O12 | 15.927 | 12 | −357.31578 |  | 0.4337 |
| VASP | r2scan+rvv10 (spin) | 500 | K6Ir4O12 | 15.927 | 12 | −357.42645 |  | 0.0606 |
| VASP | r2scan+rvv10 (spin) | 500 | K6Ir4O12 | 15.927 | 12 | −357.40667 |  | 0.3089 |
| VASP | r2scan+rvv10 (spin) | 500 | K6Ir4O12 | 15.927 | 12 | −357.42641 |  | 0.0511 |
| VASP | r2scan+rvv10 (spin) | 500 | K6Ir4O12 | 15.927 | 12 | −357.42639 |  | 0.0505 |
| VASP | r2scan+rvv10 (spin) | 500 | K6Ir4O12 | 15.927 | 12 | −357.42638 |  | 0.0479 |
| VASP | r2scan+rvv10 (spin) | 600 | K6Ir4O12 | 15.958 | 6 | −357.47469 | −0.003 | 0.0134 |
| VASP | r2scan+rvv10 (spin) | 600 | K6Ir4O12 | 15.958 | 15 | −357.47492 | 0.025 | 0.0122 |
| VASP | r2scan+rvv10 (spin) | 500 | K8Ir12O28 | 12.794 | 6 | −915.02301 |  | 0.5199 |
| VASP | r2scan+rvv10 (spin) | 600 | K8Ir12O28 | 12.692 | 9 | −915.14357 | 0.025 | 0.0119 |
| VASP | r2scan+rvv10 | 500 | K8Ir12O28 | 12.692 | 12 | −914.27626 |  | 0.6320 |
| VASP | r2scan+rvv10 (spin) | 500 | K8Ir12O28 | 12.692 | 12 | −915.11207 |  | 0.0420 |
| VASP | r2scan+rvv10 (spin) | 500 | K8Ir12O28 | 12.692 | 12 | −915.04324 |  | 0.1014 |
| VASP | r2scan+rvv10 (spin) | 500 | K8Ir12O28 | 12.692 | 12 | −914.95336 |  | 0.3304 |
| VASP | r2scan+rvv10 (spin) | 500 | K8Ir12O28 | 12.692 | 12 | −915.11206 |  | 0.0428 |
| VASP | r2scan+rvv10 (spin) | 500 | K8Ir12O28 | 12.692 | 12 | −914.91137 |  | 0.3328 |
| VASP | r2scan+rvv10 (spin) | 500 | K8Ir12O28 | 12.692 | 12 | −915.09984 |  | 0.0297 |
| VASP | r2scan+rvv10 (spin) | 500 | K8Ir12O28 | 12.692 | 12 | −914.96131 |  | 0.3433 |
| VASP | r2scan+rvv10 (spin) | 600 | K8Ir12O28 | 12.692 | 24 | −915.13718 | 0.000 | 0.0280 |
| VASP | r2scan+rvv10 | 600 | K8Cr2Ir4O18 | 16.151 | 26 | −462.38741 | 0.013 | 0.0117 |
